# Optical properties: KRbAgSn3F9, polymorph S274

The nominal charges in KRbAgSn3F9 are K +1, Rb +1, Ag +1, Sn +2 and F -1.

Optical properties of KRbAgSn3F9 in polymorph S274
Structure: S274 (P1), 30 atoms
Method: independent electrons in r²SCAN+rVV10, shifted by 0.71 eV to HSE06's gap
Left out: excitons, local fields (not in the ±; a field response has them), transitions that need a phonon, spin–orbit coupling in the spectrum, bands over 27 eV up


VASP, static dielectric tensor before the shift
     E(ev)        X           Y           Z          XY          YZ          ZX
    0.000000    3.060612    3.018224    3.129099   -0.001213   -0.000588   -0.005037

VASP, HSE06's levels at the band edges (eV)
 k-point     5 :       0.0000    0.0000    0.5000
  band No.  band energies     occupation
    141       0.3762      2.00000
    142       0.6653      2.00000
    143       5.5608      0.00000
    144       5.5721      0.00000
 k-point     9 :       0.5000    0.0000    0.0000
  band No.  band energies     occupation
    141       0.4294      2.00000
    142       0.5873      2.00000
    143       4.6498      0.00000
    144       4.9822      0.00000

Direct transitions in r²SCAN+rVV10, with oscillator strengths f along x, y, z
lowest: 3.347 eV at (0.5, 0, 0), (F p 34%, Sn s 26%, Ag d 24% and Sn p 12%) → (Sn p 46% and F p 21%), f = 0.6018, 0.0087, 0.0002

First and highest prominent peaks of the mean ε₂ below 14 eV
5.56 eV: 5.02, F p → Sn p 12% and F p → F p 10%
7.10 eV: 1.87, F p → Sn p 17% and Ag d → Sn p 13%
9.54 eV: 1.75, F p → Sn p 30% and F p → F p 16%

Colour of daylight after 10 µm (CIELAB)
after the shift: L* 100, a* 0, b* 0
with no shift: L* 100, a* 0, b* 0

Values (± is the change between k-meshes, and at least the last digit)
Gap in r²SCAN+rVV10 (eV): 3.27
Gap in HSE06 (eV): 3.98 ± 0.02
Least direct gap after the shift (eV): 4.06 ± 0.02
Gap in HSE06 with r²SCAN's spin–orbit change (eV): 3.97 ± 0.02
Mean electronic permittivity after the shift: 2.88 ± 0.01
Most that the missing bands could add to it, by the sum rule: 0.54
Mean permittivity with no shift: 3.07
Mean index at 589 nm: 1.751 ± 0.002
Birefringence at 589 nm without local fields: 0.029 ± 0.002
Abbe number: 18 ± 1
Energy at which absorption first reaches 1 per µm (eV): 4.09 ± 0.03
Absorption 0.5 eV above the least direct gap (1/µm): 18.0 ± 0.8
Exciton's radius in the hydrogen model (Å): 1.5 (under the model's least radius, 8; binding: no value)



Wall time and hardware
Rough PBE steps, only to start the orbitals (for the spectrum), in VASP at 600 eV, 30 atoms of S274 (P1), 8 k-points, 172 bands: 291 s on 16 CPU cores (AMD EPYC)
r²SCAN+rVV10, self-consistent (for the spectrum), in VASP at 600 eV, 30 atoms of S274 (P1), 8 k-points, 172 bands: 371 s on 16 CPU cores (AMD EPYC)
r²SCAN+rVV10, dielectric function at the held density (for the spectrum), in VASP at 600 eV, 30 atoms of S274 (P1), 12 k-points, 312 bands: 878 s on 16 CPU cores (AMD EPYC)
r²SCAN+rVV10, dielectric function at the held density (for the spectrum), in VASP at 600 eV, 30 atoms of S274 (P1), 23 k-points, 320 bands: 1625 s on 16 CPU cores (AMD EPYC)
r²SCAN+rVV10, dipoles at single k-points at the held density (for the spectrum), in VASP at 600 eV, 30 atoms of S274 (P1), 4 k-points, 192 bands: 235 s on 16 CPU cores (AMD EPYC)
Rough PBE steps, only to start the orbitals (for HSE06's gap), in VASP at 500 eV, 30 atoms of S274 (P1), 8 k-points, 170 bands: 97 s on 16 CPU cores (AMD EPYC)
r²SCAN, self-consistent (for HSE06's gap), in VASP at 500 eV, 30 atoms of S274 (P1), 8 k-points, 170 bands: 96 s on 16 CPU cores (AMD EPYC)
r²SCAN, continued with the band edges' points (for HSE06's gap), in VASP at 500 eV, 30 atoms of S274 (P1), 9 k-points, 170 bands: 106 s on 16 CPU cores (AMD EPYC)
HSE06, self-consistent from converged r²SCAN orbitals (for HSE06's gap), in VASP at 500 eV, 30 atoms of S274 (P1), 9 k-points, 160 bands: 2874 s on 16 CPU cores (AMD EPYC)
Rough PBE steps, only to start the orbitals (for the error bar of HSE06's gap), in VASP at 500 eV, 30 atoms of S274 (P1), 2 k-points, 170 bands: 27 s on 16 CPU cores (AMD EPYC)
r²SCAN, self-consistent (for the error bar of HSE06's gap), in VASP at 500 eV, 30 atoms of S274 (P1), 2 k-points, 170 bands: 54 s on 16 CPU cores (AMD EPYC)
r²SCAN, continued with the band edges' points (for the error bar of HSE06's gap), in VASP at 500 eV, 30 atoms of S274 (P1), 3 k-points, 172 bands: 59 s on 16 CPU cores (AMD EPYC)
HSE06, self-consistent from converged r²SCAN orbitals (for the error bar of HSE06's gap), in VASP at 500 eV, 30 atoms of S274 (P1), 3 k-points, 160 bands: 240 s on 16 CPU cores (AMD EPYC)
Rough PBE steps, only to start the orbitals (for the spin–orbit change), in VASP at 500 eV, 30 atoms of S274 (P1), 4 k-points, 169 bands: 47 s on 16 CPU cores (AMD EPYC)
r²SCAN, self-consistent (for the spin–orbit change), in VASP at 500 eV, 30 atoms of S274 (P1), 4 k-points, 169 bands: 62 s on 16 CPU cores (AMD EPYC)
r²SCAN, continued with the band edges' points (for the spin–orbit change), in VASP at 500 eV, 30 atoms of S274 (P1), 5 k-points, 172 bands: 62 s on 16 CPU cores (AMD EPYC)
Rough PBE steps, only to start the orbitals of spinors (for the spin–orbit change), in VASP at 500 eV, 30 atoms of S274 (P1), 4 k-points, 338 bands: 171 s on 16 CPU cores (AMD EPYC)
r²SCAN with spin–orbit coupling, self-consistent (for the spin–orbit change), in VASP at 500 eV, 30 atoms of S274 (P1), 4 k-points, 338 bands: 335 s on 16 CPU cores (AMD EPYC)
r²SCAN with spin–orbit coupling, continued with the band edges' points (for the spin–orbit change), in VASP at 500 eV, 30 atoms of S274 (P1), 5 k-points, 340 bands: 318 s on 16 CPU cores (AMD EPYC)

Further known sources of error: the limited number of empty bands.
